# Optical properties: Li2Cr2AsBr5, polymorph S7

The nominal charges in Li2Cr2AsBr5 are Li +1, Cr +3, As -3 and Br -1.

Optical properties of Li2Cr2AsBr5 in polymorph S7
Structure: S7 (Pm), 20 atoms
Spins: parallel, the lowest order found in this cell; U − J: Cr 2.1 eV, as calculated in VASP for this composition, chosen within the range tried to match HSE06's moment
Method: independent electrons in r²SCAN+rVV10+U, shifted by 0.72 eV to HSE06's gap
Left out: excitons, local fields (not in the ±; a field response has them), transitions that need a phonon, spin–orbit coupling in the spectrum, bands over 24 eV up, transitions within an open shell
Not converged: absorption just above the edge, and so its onset and a film's efficiency


VASP, diagonal of the static dielectric tensor before the shift (principal values and birefringence use the whole tensor)
     E(ev)        X           Y           Z
    0.000000    5.923295    5.674080    4.496533

VASP, HSE06's levels at the band edges (eV)
 spin component 1
 k-point     7 :       0.1667    0.3333    0.0000
  band No.  band energies     occupation
     91       1.0787      1.00000
     92       1.3970      1.00000
     93       2.9437      0.00000
     94       3.8229      0.00000
 spin component 1
 k-point     8 :       0.1667    0.0000    0.0000
  band No.  band energies     occupation
     91       1.2541      1.00000
     92       1.3421      1.00000
     93       2.9295      0.00000
     94       4.0744      0.00000

Direct transitions in r²SCAN+rVV10+U, with oscillator strengths f along x, y, z
lowest: 0.830 eV at (0.167, 0.333, 0) in spin 1, (Cr d 70% and Br p 26%) → (Cr d 77% and As p 10%), f = 0.0500, 0.0887, 0.1072

First and highest prominent peaks of the mean ε₂ below 12 eV
2.88 eV: 2.22, Cr d → Cr d 41% and Cr d → As p 18%
3.94 eV: 2.94, Br p → As p 24% and As p → As p 14%
9.64 eV: 5.16, Br p → Cr d 17% and Br p → Br d 16%

Gap within each spin, in r²SCAN+U and in HSE06, both at 500 eV on a 4×2×1 mesh plus the band edges' points, with no rVV10 (eV)
spin 1: 0.82, 1.53
spin 2: 1.53, 2.04
with every transition shifted by one spin's change, 0.51 eV: mean permittivity 4.88, mean index at 1064 nm 2.330

Highest prominent peak of the loss function below 25 eV
23.5 eV: 2.39
the last 2 eV aren't reliable (no local fields, and the bands are running out)

Colour of daylight after 10 µm (CIELAB)
after the shift: L* 0, a* 0, b* 0
with no shift: L* 0, a* 0, b* 0

Values (± is the change between k-meshes, and at least the last digit)
Gap in r²SCAN+rVV10+U (eV): 0.81
Gap in HSE06 (eV): 1.53 ± 0.02
Least direct gap after the shift (eV): 1.55 ± 0.02
Gap in HSE06 with r²SCAN+U's spin–orbit change (eV): 1.53 ± 0.02
Mean electronic permittivity after the shift: 4.72 ± 0.02
Most that the missing bands could add to it, by the sum rule: 0.29
Mean permittivity with no shift: 5.36
Mean index at 1064 nm: 2.250 ± 0.008
Birefringence at 1064 nm without local fields: 0.322 ± 0.006
Energy at which absorption first reaches 1 per µm (eV): 1.55 ± 0.02
Absorption 0.5 eV above the least direct gap (1/µm): 6.0 ± 2.4
Ideal solar efficiency of a 500 nm film (%): 30.0 ± 1.1
Solar limit of a perfect absorber with the same gap (%): 31.7 ± 0.4



Wall time and hardware
r²SCAN+rVV10+U, self-consistent (for the spectrum), in VASP at 600 eV, 20 atoms of S7 (Pm), 16 k-points, 110 bands: 1441 s on 16 CPU cores (AMD EPYC)
r²SCAN+rVV10+U, dielectric function at the held density (for the spectrum), in VASP at 600 eV, 20 atoms of S7 (Pm), 8 k-points, 240 bands: 578 s on 16 CPU cores (AMD EPYC)
r²SCAN+rVV10+U, dielectric function at the held density (for the spectrum), in VASP at 600 eV, 20 atoms of S7 (Pm), 25 k-points, 240 bands: 1206 s on 16 CPU cores (AMD EPYC)
r²SCAN+rVV10+U, dipoles at single k-points at the held density (for the spectrum), in VASP at 600 eV, 20 atoms of S7 (Pm), 4 k-points, 128 bands: 198 s on 16 CPU cores (AMD EPYC)
r²SCAN+U, self-consistent (for HSE06's gap), in VASP at 500 eV, 20 atoms of S7 (Pm), 6 k-points, 109 bands: 242 s on 16 CPU cores (AMD EPYC)
r²SCAN+U, continued with the band edges' points (for HSE06's gap), in VASP at 500 eV, 20 atoms of S7 (Pm), 8 k-points, 109 bands: 160 s on 16 CPU cores (AMD EPYC)
HSE06, self-consistent from converged r²SCAN+U orbitals (for HSE06's gap), in VASP at 500 eV, 20 atoms of S7 (Pm), 8 k-points, 104 bands: 2199 s on 16 CPU cores (AMD EPYC)
r²SCAN+U, self-consistent (for the error bar of HSE06's gap), in VASP at 500 eV, 20 atoms of S7 (Pm), 4 k-points, 112 bands: 115 s on 16 CPU cores (AMD EPYC)
r²SCAN+U, continued with the band edges' points (for the error bar of HSE06's gap), in VASP at 500 eV, 20 atoms of S7 (Pm), 6 k-points, 110 bands: 84 s on 16 CPU cores (AMD EPYC)
HSE06, self-consistent from converged r²SCAN+U orbitals (for the error bar of HSE06's gap), in VASP at 500 eV, 20 atoms of S7 (Pm), 6 k-points, 104 bands: 920 s on 16 CPU cores (AMD EPYC)
r²SCAN+U, self-consistent (for the spin–orbit change), in VASP at 500 eV, 20 atoms of S7 (Pm), 4 k-points, 112 bands: 98 s on 16 CPU cores (AMD EPYC)
r²SCAN+U, continued with the band edges' points (for the spin–orbit change), in VASP at 500 eV, 20 atoms of S7 (Pm), 6 k-points, 110 bands: 70 s on 16 CPU cores (AMD EPYC)
Rough PBE+U steps, only to start the orbitals of spinors (for the spin–orbit change), in VASP at 500 eV, 20 atoms of S7 (Pm), 6 k-points, 218 bands: 74 s on 16 CPU cores (AMD EPYC)
r²SCAN+U with spin–orbit coupling, self-consistent (for the spin–orbit change), in VASP at 500 eV, 20 atoms of S7 (Pm), 6 k-points, 218 bands: 546 s on 16 CPU cores (AMD EPYC)
r²SCAN+U with spin–orbit coupling, continued with the band edges' points (for the spin–orbit change), in VASP at 500 eV, 20 atoms of S7 (Pm), 8 k-points, 218 bands: 232 s on 16 CPU cores (AMD EPYC)

Further known sources of error: the limited number of empty bands.
